# Local structure and the atoms' vibrations: RbCu2BO3, polymorph S6

The nominal charges in RbCu2BO3 are Rb +1, Cu +1, B +3 and O -2.

Local structure and the atoms' vibrations of polymorph S6: near contacts, from the learned potential's harmonic phonons
| Pair | Contacts in the primitive cell | Mean length (Å) | Static variance (Å²) | Thermal σ² at 20 K (Å²) | At 300 K | Range of lengths (Å) | Range of σ² at 300 K |
| --- | --- | --- | --- | --- | --- | --- | --- |
| B–O | 9 | 1.375 | 0.0000 | 0.0021 | 0.0022 | 1.370 to 1.377 | 0.0021 to 0.0022 |
| Cu–O | 12 | 1.818 | 0.0003 | 0.0020 | 0.0025 | 1.799 to 1.836 | 0.0024 to 0.0026 |
| Rb–O | 12 | 2.819 | 0.0000 | 0.0059 | 0.0170 | 2.819 to 2.819 | 0.0170 to 0.0170 |
| Rb–Cu | 24 | 3.558 | 0.0051 | 0.0048 | 0.0260 | 3.487 to 3.630 | 0.0233 to 0.0287 |

The atoms' vibrations in S6, where β is the reduced partition function ratio for a nominal isotope one unit heavier than the element's mean mass
| Element | Kinetic energy at 300 K (meV) | Mean force constant (N/m) | 1000 ln β per mass unit at 300 K | At 600 K |
| --- | --- | --- | --- | --- |
| B | 89.35 | 623 | 165.62 | 52.68 |
| O | 61.23 | 366 | 51.09 | 15.16 |
| Cu | 42.54 | 209 | 2.25 | 0.60 |
| Rb | 39.42 | 44 | 0.29 | 0.07 |

Limits and warnings
The motion is harmonic, so the peaks are symmetric. These values have no error bar of their own.
With the force constants interpolated between the supercell's own wave vectors, S6 has imaginary modes down to 0.22i THz, which are left out of any sum that meets them. At q = (0, 0, 1/8) in the conventional cell's reciprocal axes, interpolation gives 0.13i THz, and a supercell that holds that wave vector gives 0.35 THz. So that mode is an artefact of the interpolation.
In S6 42% of the rms force at 600 K isn't harmonic, so its values at that temperature and above are rough.
No separate long-range electric term is added to the phonons, so the splitting of longitudinal from transverse optical modes is missing at Γ and rough near it.
Neutrons are strongly absorbed by natural B, and that absorption is left out.

Wall time and hardware
The phonons, the pair distributions and the neutron spectra together, in the learned potential, for S6 (21 atoms in the cell): 22 s on one H100 and 20 CPU cores, both shared with up to five other calculations.
